# Phonons of NaLiTiF6 in DFT: Na2Li2TiSiF12

Calculated with VASP (r²SCAN+rVV10) and phonopy.

## The displacements

| Run | Atom | Displacement (Å) | Energy above the undisplaced cell (meV) | Restoring force over displacement (eV/Å²) | Electronic steps |
| --- | --- | --- | --- | --- | --- |
| 1 | Li 1 | 0.0176 0.0000 0.0096 | 3.19 | 3.282 | 12 |
| 2 | Li 4 | 0.0176 0.0000 0.0096 | 3.29 | 3.333 | 12 |
| 3 | Li 7 | 0.0176 0.0000 0.0096 | 3.15 | 2.416 | 12 |
| 4 | F 10 | 0.0176 0.0000 0.0096 | 5.76 | 15.482 | 13 |
| 5 | F 10 | −0.0088 0.0152 0.0096 | 3.12 | 4.324 | 12 |
| 6 | F 10 | −0.0088 −0.0152 0.0096 | 3.98 | 6.280 | 12 |
| 7 | F 19 | 0.0176 0.0000 0.0096 | 5.21 | 15.093 | 12 |
| 8 | F 19 | −0.0088 0.0152 0.0096 | 3.77 | 5.834 | 12 |
| 9 | F 19 | −0.0088 −0.0152 0.0096 | 3.40 | 4.135 | 12 |
| 10 | F 28 | 0.0176 0.0000 0.0096 | 5.39 | 14.195 | 13 |
| 11 | F 28 | −0.0088 0.0152 0.0096 | 3.46 | 4.867 | 12 |
| 12 | F 28 | −0.0088 −0.0152 0.0096 | 4.27 | 7.050 | 12 |
| 13 | F 37 | 0.0176 0.0000 0.0096 | 3.43 | 5.181 | 13 |
| 14 | F 37 | −0.0088 0.0152 0.0096 | 4.97 | 13.608 | 12 |
| 15 | F 37 | −0.0088 −0.0152 0.0096 | 3.53 | 4.801 | 12 |
| 16 | F 46 | 0.0176 0.0000 0.0096 | 3.33 | 4.279 | 12 |
| 17 | F 46 | −0.0088 0.0152 0.0096 | 3.57 | 4.712 | 12 |
| 18 | F 46 | −0.0088 −0.0152 0.0096 | 5.81 | 15.478 | 13 |
| 19 | F 55 | 0.0176 0.0000 0.0096 | 3.39 | 4.259 | 12 |
| 20 | F 55 | −0.0088 0.0152 0.0096 | 5.15 | 14.608 | 12 |
| 21 | F 55 | −0.0088 −0.0152 0.0096 | 3.57 | 6.143 | 12 |
| 22 | Na 64 | 0.0176 0.0000 0.0096 | 3.33 | 4.034 | 12 |
| 23 | Na 64 | −0.0088 0.0152 0.0096 | 3.44 | 5.074 | 12 |
| 24 | Na 64 | −0.0088 −0.0152 0.0096 | 3.34 | 4.032 | 12 |
| 25 | Ti 73 | 0.0176 0.0000 0.0096 | 9.00 | 32.007 | 12 |
| 26 | Ti 73 | −0.0088 0.0152 0.0096 | 9.02 | 32.324 | 12 |
| 27 | Ti 73 | −0.0088 −0.0152 0.0096 | 8.47 | 30.655 | 12 |
| 28 | Li 1 | −0.0176 0.0000 −0.0096 | 2.99 | 3.978 | 13 |
| 29 | Li 4 | −0.0176 0.0000 −0.0096 | 3.45 | 4.396 | 12 |
| 30 | Li 7 | −0.0176 0.0000 −0.0096 | 3.11 | 3.596 | 12 |
| 31 | F 10 | −0.0176 0.0000 −0.0096 | 5.17 | 14.156 | 12 |
| 32 | F 10 | 0.0088 −0.0152 −0.0096 | 3.61 | 4.288 | 12 |
| 33 | F 10 | 0.0088 0.0152 −0.0096 | 3.55 | 6.324 | 12 |
| 34 | F 19 | −0.0176 0.0000 −0.0096 | 5.98 | 15.870 | 13 |
| 35 | F 19 | 0.0088 −0.0152 −0.0096 | 3.61 | 5.935 | 12 |
| 36 | F 19 | 0.0088 0.0152 −0.0096 | 3.27 | 4.105 | 12 |
| 37 | F 28 | −0.0176 0.0000 −0.0096 | 5.06 | 13.065 | 12 |
| 38 | F 28 | 0.0088 −0.0152 −0.0096 | 3.50 | 4.886 | 12 |
| 39 | F 28 | 0.0088 0.0152 −0.0096 | 3.54 | 7.036 | 12 |
| 40 | F 37 | −0.0176 0.0000 −0.0096 | 3.64 | 5.012 | 12 |
| 41 | F 37 | 0.0088 −0.0152 −0.0096 | 5.67 | 14.583 | 13 |
| 42 | F 37 | 0.0088 0.0152 −0.0096 | 3.42 | 4.887 | 12 |
| 43 | F 46 | −0.0176 0.0000 −0.0096 | 3.40 | 4.266 | 12 |
| 44 | F 46 | 0.0088 −0.0152 −0.0096 | 3.35 | 4.870 | 12 |
| 45 | F 46 | 0.0088 0.0152 −0.0096 | 5.20 | 14.423 | 13 |
| 46 | F 55 | −0.0176 0.0000 −0.0096 | 3.28 | 4.129 | 12 |
| 47 | F 55 | 0.0088 −0.0152 −0.0096 | 5.86 | 15.492 | 12 |
| 48 | F 55 | 0.0088 0.0152 −0.0096 | 3.95 | 6.423 | 12 |
| 49 | Na 64 | −0.0176 0.0000 −0.0096 | 3.30 | 3.467 | 12 |
| 50 | Na 64 | 0.0088 −0.0152 −0.0096 | 3.43 | 4.288 | 12 |
| 51 | Na 64 | 0.0088 0.0152 −0.0096 | 3.41 | 4.647 | 12 |
| 52 | Ti 73 | −0.0176 0.0000 −0.0096 | 8.89 | 32.468 | 12 |
| 53 | Ti 73 | 0.0088 −0.0152 −0.0096 | 8.90 | 32.289 | 12 |
| 54 | Ti 73 | 0.0088 0.0152 −0.0096 | 8.84 | 30.888 | 12 |

## The run that the report quotes

```
DAV:   6    -0.637151830402E+03   -0.46742E-03   -0.81134E-03  1368   0.415E-01    0.956E-02
DAV:   7    -0.637151745339E+03    0.85063E-04   -0.57976E-04  1328   0.153E-01    0.514E-02
DAV:   8    -0.637151753354E+03   -0.80155E-05   -0.24472E-04  1272   0.762E-02    0.220E-02
DAV:   9    -0.637151793558E+03   -0.40204E-04   -0.23738E-05   888   0.342E-02    0.996E-03
DAV:  10    -0.637151816906E+03   -0.23347E-04   -0.89235E-06   632   0.149E-02    0.251E-03
DAV:  11    -0.637151832455E+03   -0.15549E-04   -0.29486E-06   480   0.142E-02    0.940E-04
DAV:  12    -0.637151831924E+03    0.53102E-06   -0.14796E-06   448   0.107E-02
   1 F= -.63715183E+03 E0= -.63715183E+03  d E =-.316556E-20
```

```
  FREE ENERGIE OF THE ION-ELECTRON SYSTEM (eV)
  ---------------------------------------------------
  free  energy   TOTEN  =      -637.15183192 eV

  energy  without entropy=     -637.15183192  energy(sigma->0) =     -637.15183192
 POSITION                                       TOTAL-FORCE (eV/Angst)
 -----------------------------------------------------------------------------------
      0.00000     -5.03142      7.13318         0.006044      0.020602      0.005212
      4.35734      2.51571      7.13318         0.004462      0.002750     -0.021032
     -4.35733      2.51571      7.13318        -0.003482      0.008280     -0.016903
     -4.35734     -2.51571      7.14403        -0.056242     -0.007400      0.029888
     -0.00000      5.03142      7.14403         0.006366      0.006845      0.017973
      4.35733     -2.51571      7.14403        -0.004427     -0.008053      0.012282
      0.00000     -0.00000      9.51814        -0.006026     -0.012932     -0.021356
      0.00000      0.00000      0.00000        -0.001622      0.000476     -0.018274
      0.00000      0.00000      4.75907         0.007128     -0.007920      0.032525
     -2.79830     -1.73424      6.11409        -0.201612      0.081537     -0.135923
     -2.79830     -1.73424     10.87316        -0.017123      0.008930     -0.002979
      5.91637     -1.73424      6.11409        -0.009008      0.007492      0.003012
      2.90104     -1.55628     10.87316         0.009694     -0.018166      0.001620
     -1.45629      5.99085      6.11409        -0.002309     -0.018276     -0.003899
      2.90104     -1.55628      6.11409         0.003909     -0.013816     -0.000297
     -4.46008     -4.25661      6.11409         0.031859      0.021292     -0.004531
     -0.10275      3.29052      6.11409         0.014221      0.007126     -0.004789
     -0.10275      3.29052     10.87316         0.019454      0.007223     -0.003115
     -0.10275     -3.29052      8.16311        -0.122054      0.064347     -0.107871
      4.25459      4.25661      8.16311         0.016910     -0.009072      0.005127
     -0.10275     -3.29052      3.40404         0.009099     -0.006796      0.000475
      1.55904     -5.81289      8.16311        -0.006023     -0.012551     -0.000232
     -2.79830      1.73424      3.40404        -0.007800     -0.008976      0.001945
     -2.79830      1.73424      8.16311        -0.016135     -0.007440     -0.002315
      2.90104      1.55628      3.40404        -0.007338      0.010029     -0.004024
      2.90104      1.55628      8.16311         0.002759      0.018777      0.003779
     -5.81363      1.55628      8.16311         0.000995      0.014057      0.000710
      1.58664     -4.42982      6.11644         0.004261     -0.000510     -0.012779
      1.58664     -4.42982     10.87551         0.006823      0.001895      0.000440
     -2.77069      3.11730      6.11644        -0.006789      0.006309     -0.010482
     -1.31432     -3.95814      6.11644        -0.038948     -0.032964     -0.050007
      3.04302      3.58898      6.11644        -0.007863     -0.006169     -0.002361
      3.04302      3.58898     10.87551        -0.003549     -0.006011     -0.005145
     -4.62966      0.84084     10.87551         0.005243      0.000910     -0.011178
      4.08501      0.84084      6.11644         0.011371      0.001827     -0.007971
     -4.62966      0.84084      6.11644         0.014630     -0.004319     -0.009715
     -1.33359     -0.92015      8.30228        -0.026527     -0.046278     -0.048587
      3.02374      6.62697      8.30228         0.005490      0.013760      0.017547
     -1.33359     -0.92015      3.54321        -0.000672      0.013657      0.018937
     -7.25100     -0.69485      8.30228        -0.006504     -0.000585      0.011637
      1.46367     -0.69485      3.54321        -0.013167     -0.000296      0.009965
      1.46367     -0.69485      8.30228         0.005374      0.011896      0.008922
     -0.13008      1.61500      3.54321         0.008312     -0.007684      0.012308
     -0.13008      1.61500      8.30228         0.004085     -0.003777      0.008855
      4.22726     -5.93212      8.30228         0.015303     -0.012506      0.019806
     -0.13008     -1.61500      5.97493        -0.057122     -0.011412      0.004239
     -0.13008     -1.61500     10.73399         0.002569      0.008860      0.002114
     -4.48741      5.93212      5.97493         0.005055      0.008447     -0.009537
     -1.33359      0.92015     10.73399         0.005832     -0.010056     -0.012029
      7.38108      0.92015      5.97493         0.006591     -0.007383     -0.009248
     -1.33359      0.92015      5.97493        -0.003367     -0.015242     -0.018108
     -2.89366     -6.85228      5.97493        -0.014527      0.005417     -0.016695
      1.46367      0.69485      5.97493        -0.008418      0.005769     -0.013470
      1.46367      0.69485     10.73399        -0.001686     -0.000919     -0.004987
     -1.31432      3.95814      3.40170         0.003548      0.012434      0.007397
     -1.31432      3.95814      8.16077        -0.002479      0.006083      0.004227
      3.04302     -3.58898      8.16077         0.008038      0.006038      0.008244
     -2.77069     -3.11730      8.16077        -0.097162     -0.032246      0.029458
      1.58664      4.42982      8.16077        -0.008803     -0.006023      0.009781
     -2.77069     -3.11730      3.40170        -0.008024     -0.007188      0.020909
     -4.62966     -0.84084      8.16077         0.020573     -0.012833      0.004298
      4.08501     -0.84084      3.40170         0.005986     -0.000556      0.006291
      4.08501     -0.84084      8.16077         0.020437     -0.006319      0.017394
     -2.81045     -4.86784      4.75907        -0.004039     -0.008475     -0.001851
      1.54688      2.67928      4.75907         0.007698     -0.007941      0.003527
      1.54688      2.67928      9.51814        -0.002295     -0.001794     -0.006204
     -3.09377     -0.00000      9.51814         0.010791      0.002480      0.000249
      5.62090     -0.00000      4.75907        -0.005900      0.000322      0.005626
     -3.09377      0.00000      4.75907        -0.000275      0.020958     -0.020649
      1.54688     -2.67928      4.75907        -0.005954      0.005224      0.007194
      1.54688     -2.67928      9.51814        -0.026436     -0.002061     -0.025171
     -2.81045      4.86784      4.75907         0.001831     -0.002970      0.008376
     -1.38841     -2.37439      7.12902         0.572600     -0.026972      0.296397
      2.98648      5.17273      7.13860         0.004814     -0.008278     -0.020176
     -1.37086     -2.37439      2.37953         0.004575     -0.007870     -0.018422
      2.98648     -5.17273      7.13860        -0.030716      0.017931     -0.002383
     -1.37086      2.37439      2.37953        -0.031217     -0.004138     -0.002512
     -1.37086      2.37439      7.13860         0.005989      0.008495      0.016675
      2.74171      0.00000      2.37953         0.016531     -0.001052      0.014906
      2.74171      0.00000      7.13860        -0.022393     -0.014746      0.000637
     -5.97296     -0.00000      7.13860        -0.021218      0.010494     -0.003699
 -----------------------------------------------------------------------------------
    total drift:                               -0.002164     -0.001596     -0.000118
```

## Frequencies at the wave vectors that the supercell holds, in THz

(0.333, −0.333, −0.333): 2.19 2.24 2.38 2.44 2.52 2.65 3.15 3.17 3.28 3.53 3.69 3.72 3.91 3.93 3.97 4.13 4.29 4.31 4.86 5.00 5.01 5.13 5.32 5.39 5.50 5.73 5.88 6.24 6.50 6.63 6.64 6.72 6.79 7.35 7.39 7.42 7.69 7.75 7.93 8.07 8.15 8.30 8.52 8.58 8.70 8.76 8.84 9.07 9.40 9.44 9.53 10.17 10.18 10.46 10.47 10.60 10.71 11.60 11.63 11.63 11.84 12.00 12.43 14.41 14.45 14.55 14.78 14.98 15.07 16.88 17.12 17.55 17.81 17.87 18.12 18.34 18.35 18.46 19.39 19.41 19.58

Further known sources of error: the PAW files or their frozen cores; the phonons' missing dipole–dipole term; the form of the fit or interpolation.
